# More states and competing phases in DFT: KRbAgSn3F9

DFT here is VASP in r²SCAN+rVV10.

AgF, as DFT relaxed it:
Fm-3m; a 4.890, b 4.890, c 4.890, α 90.0, β 90.0, γ 90.0
Ag 4a 0.000 0.000 0.000
F 4b 0.500 0.000 0.000
Ag has 6 F at 2.44 Å.

The relaxation of AgF on the coarser k-mesh, printed by the script:
step  energy/eV  volume/Å³  force/(eV/Å)  pressure/GPa  cycles
   1   -23.8529     29.816             0        -1.659       8
   2  -23.85615     29.224             0        -0.167      10

VASP's OSZICAR for AgF, on the final 12×12×12 k-mesh:
       N       E                     dE             d eps       ncg     rms          rms(c)
DAV:   1    -0.238880862700E+02   -0.23888E+02   -0.51286E-01  6432   0.917E+00    0.120E+00
DAV:   2    -0.238573841177E+02    0.30702E-01   -0.55463E-02  7304   0.399E+00    0.412E-01
DAV:   3    -0.238563108483E+02    0.10733E-02   -0.35569E-03  7184   0.628E-01    0.208E-01
DAV:   4    -0.238559164562E+02    0.39439E-03   -0.57290E-04  6240   0.372E-01    0.251E-02
DAV:   5    -0.238559010164E+02    0.15440E-04   -0.53557E-05  7888   0.996E-02    0.113E-02
DAV:   6    -0.238559060410E+02   -0.50246E-05   -0.36608E-06  6032   0.136E-02    0.397E-03
DAV:   7    -0.238559067438E+02   -0.70278E-06   -0.23761E-07  4096   0.707E-03    0.425E-04
DAV:   8    -0.238559067535E+02   -0.97261E-08   -0.10538E-07  3720   0.374E-03
   1 F= -.23855907E+02 E0= -.23855525E+02  d E =-.763883E-03

RbSn2F5, as DFT relaxed it:
P1; a 7.234, b 10.038, c 12.585, α 90.2, β 90.9, γ 90.2
Rb 0.497 0.002 0.494
Rb 0.505 0.029 0.161
Rb 0.019 0.006 0.660
Rb 0.002 0.007 0.992
Rb 0.003 0.975 0.328
Rb 0.506 0.976 0.833
Sn 0.656 0.665 0.336
Sn 0.681 0.664 0.992
Sn 0.350 0.335 0.331
Sn 0.153 0.668 0.154
Sn 0.175 0.664 0.818
Sn 0.177 0.659 0.495
Sn 0.823 0.329 0.477
Sn 0.875 0.336 0.162
Sn 0.848 0.335 0.826
Sn 0.685 0.665 0.659
Sn 0.346 0.339 0.998
Sn 0.321 0.335 0.673
F 0.913 0.301 0.988
F 0.677 0.863 0.020
F 0.637 0.865 0.320
F 0.565 0.303 0.109
F 0.658 0.275 0.334
F 0.407 0.298 0.498
F 0.323 0.134 0.328
F 0.175 0.282 0.152
F 0.222 0.709 0.329
F 0.196 0.867 0.149
F 0.179 0.859 0.506
F 0.144 0.864 0.828
F 0.064 0.294 0.602
F 0.151 0.276 0.812
F 0.002 0.705 0.660
F 0.033 0.305 0.367
F 0.893 0.713 0.214
F 0.879 0.702 0.441
F 0.858 0.136 0.169
F 0.828 0.129 0.493
F 0.824 0.134 0.813
F 0.741 0.712 0.833
F 0.688 0.866 0.650
F 0.560 0.305 0.877
F 0.508 0.704 0.485
F 0.388 0.716 0.708
F 0.401 0.715 0.933
F 0.372 0.137 0.673
F 0.334 0.137 0.986
F 0.991 0.706 0.004
Rb has 7 to 9 F at 2.71–3.22 Å; Sn has 3 or 4 F at 2.01–2.38 Å.

The relaxation of RbSn2F5 on the coarser k-mesh, printed by the script:
step   energy/eV  volume/Å³  force/(eV/Å)  pressure/GPa  cycles
   1  -597.06746    959.568         0.093        -0.893      24
   2  -597.14673    940.632        0.0894        -0.663       5
   3  -597.24666    918.143        0.0645        -0.138      37
   4   -597.2864    909.181        0.1179         0.029      26
   5  -597.30331    904.894        0.2459         0.066      32
   6  -597.30931    900.437        0.2528         0.247      19
   7   -597.3099     906.84        0.3126        -0.251      23
   8  -597.32614    909.991        0.2156        -0.231      21
   9  -597.32661    906.776        0.1542         0.013      24
  10  -597.35201    903.998        0.1448         0.705      19
  11  -597.27717    919.969        0.2981        -0.224      26
  12  -597.35229    918.845        0.1416        -0.335      16
  13  -597.35048    917.587        0.1788        -0.291      19
  14  -597.35576    918.845        0.1409        -0.251      20
  15  -597.35642    900.578         0.145         0.068      33
  16  -597.38363    909.022         0.064         0.072      29
  17  -597.38783    914.612        0.0487        -0.082      25
  18  -597.39404    912.869        0.0802        -0.047       5
  19  -597.39626     906.23        0.0651         0.042      25
  20   -597.4012     907.86        0.0354         0.053       5
  21  -597.40265    913.393        0.0646        -0.049      20
  22  -597.40568    909.801        0.0354         0.075      45
  23  -597.40862     914.03        0.0403        -0.037      22
  24    -597.409    913.735        0.0391        -0.034      27

VASP's OSZICAR for RbSn2F5, on the final 3×3×2 k-mesh:
       N       E                     dE             d eps       ncg     rms          rms(c)
DAV:   1    -0.625104373997E+03   -0.62510E+03   -0.22547E+02 10230   0.197E+02    0.585E+01
DAV:   2    -0.596827908311E+03    0.28276E+02   -0.79307E+01 10440   0.198E+02    0.286E+01
DAV:   3    -0.597896095519E+03   -0.10682E+01   -0.18712E+01 10005   0.244E+01    0.161E+01
DAV:   4    -0.597557315505E+03    0.33878E+00   -0.34084E+00 10800   0.181E+01    0.493E+00
DAV:   5    -0.597432010154E+03    0.12531E+00   -0.92773E-01 10650   0.128E+01    0.347E+00
DAV:   6    -0.597465060955E+03   -0.33051E-01   -0.45428E-01 10800   0.414E+00    0.600E+00
DAV:   7    -0.597403103197E+03    0.61958E-01   -0.21544E-01 10530   0.459E+00    0.148E+00
DAV:   8    -0.597413237354E+03   -0.10134E-01   -0.90213E-02 10800   0.176E+00    0.143E+00
DAV:   9    -0.597414612822E+03   -0.13755E-02   -0.14225E-02 10800   0.578E-01    0.180E+00
DAV:  10    -0.597415844642E+03   -0.12318E-02   -0.67706E-03 10800   0.516E-01    0.267E+00
DAV:  11    -0.597415632189E+03    0.21245E-03   -0.65896E-03 10800   0.526E-01    0.454E+00
DAV:  12    -0.597413894315E+03    0.17379E-02   -0.18963E-02 10680   0.165E+00    0.176E+00
DAV:  13    -0.597415645068E+03   -0.17508E-02   -0.19631E-02 10755   0.129E+00    0.619E+00
DAV:  14    -0.597415754521E+03   -0.10945E-03   -0.46333E-03 10530   0.343E-01    0.585E+00
DAV:  15    -0.597415710789E+03    0.43732E-04   -0.67550E-04 10305   0.169E-01    0.636E+00
DAV:  16    -0.597417706301E+03   -0.19955E-02   -0.17089E-03 10650   0.499E-01    0.816E+00
DAV:  17    -0.597414012817E+03    0.36935E-02   -0.48893E-03 10650   0.112E+00    0.567E+00
DAV:  18    -0.597413386013E+03    0.62680E-03   -0.18795E-02 10800   0.152E+00    0.816E-01
DAV:  19    -0.597413832443E+03   -0.44643E-03   -0.39888E-03 10800   0.383E-01    0.486E-01
DAV:  20    -0.597413988754E+03   -0.15631E-03   -0.88773E-04 10575   0.141E-01    0.736E-01
DAV:  21    -0.597413879125E+03    0.10963E-03   -0.26795E-04  8040   0.169E-01    0.392E-01
DAV:  22    -0.597413786953E+03    0.92172E-04   -0.14257E-04  7635   0.115E-01    0.245E-01
DAV:  23    -0.597413740884E+03    0.46069E-04   -0.97487E-05  5100   0.795E-02    0.265E-01
DAV:  24    -0.597413715102E+03    0.25782E-04   -0.19932E-04  7455   0.158E-01    0.605E-01
DAV:  25    -0.597413760020E+03   -0.44918E-04   -0.23769E-04  7170   0.171E-01    0.902E-01
DAV:  26    -0.597413777335E+03   -0.17315E-04   -0.46816E-05  4395   0.601E-02    0.632E-01
DAV:  27    -0.597413812631E+03   -0.35296E-04   -0.10469E-04  6105   0.108E-01    0.563E-02
DAV:  28    -0.597413846656E+03   -0.34025E-04   -0.11425E-04  5310   0.666E-02    0.203E-01
DAV:  29    -0.597413866716E+03   -0.20060E-04   -0.26282E-05  3555   0.685E-02    0.219E-01
DAV:  30    -0.597413876548E+03   -0.98317E-05   -0.10397E-05  3180   0.604E-02
   1 F= -.59741388E+03 E0= -.59741388E+03  d E =-.125977E-13

Sn3F8, as DFT relaxed it:
P21/c; a 5.040, b 5.282, c 13.379, α 90.0, β 112.1, γ 90.0
Sn 4e 0.653 0.050 0.667
Sn 2a 0.000 0.000 0.000
F 4e 0.580 0.389 0.747
F 4e 0.640 0.191 0.956
F 4e 0.018 0.457 0.356
F 4e 0.219 0.319 0.054
Sn has 4 or 6 F at 1.96–2.50 Å.

The relaxation of Sn3F8 on the coarser k-mesh, printed by the script:
step   energy/eV  volume/Å³  force/(eV/Å)  pressure/GPa  cycles
   1  -248.14408    347.897        0.0772        -1.026      16
   2  -248.18805    340.975         0.084        -0.627      13
   3  -248.21689    334.611        0.0591        -0.281      12
   4  -248.22112    328.717        0.0124         0.092      12
   5  -248.22288    330.051        0.0152        -0.032      15

VASP's OSZICAR for Sn3F8, on the final 5×5×2 k-mesh:
       N       E                     dE             d eps       ncg     rms          rms(c)
DAV:   1    -0.248205418608E+03   -0.24821E+03   -0.41750E+00  7760   0.341E+01    0.255E+00
DAV:   2    -0.248198773985E+03    0.66446E-02   -0.64601E-01  8928   0.129E+01    0.155E+00
DAV:   3    -0.248220794695E+03   -0.22021E-01   -0.20780E-01  9064   0.572E+00    0.123E+00
DAV:   4    -0.248223902898E+03   -0.31082E-02   -0.27669E-02  8264   0.159E+00    0.131E+00
DAV:   5    -0.248228583449E+03   -0.46806E-02   -0.68759E-03  9064   0.141E+00    0.174E+00
DAV:   6    -0.248227543595E+03    0.10399E-02   -0.79205E-02  8776   0.526E+00    0.109E+00
DAV:   7    -0.248230014936E+03   -0.24713E-02   -0.23643E-02  9072   0.228E+00    0.165E+00
DAV:   8    -0.248225232586E+03    0.47823E-02   -0.74478E-03  8680   0.139E+00    0.974E-01
DAV:   9    -0.248223525504E+03    0.17071E-02   -0.43616E-03  8520   0.928E-01    0.436E-01
DAV:  10    -0.248222919473E+03    0.60603E-03   -0.22755E-03  8768   0.634E-01    0.656E-02
DAV:  11    -0.248222786083E+03    0.13339E-03   -0.27378E-04  8040   0.183E-01    0.238E-02
DAV:  12    -0.248222882559E+03   -0.96476E-04   -0.80817E-05  6848   0.179E-01    0.668E-02
DAV:  13    -0.248222874726E+03    0.78328E-05   -0.29680E-05  4120   0.587E-02    0.795E-02
DAV:  14    -0.248222800342E+03    0.74384E-04   -0.12582E-05  4016   0.114E-01    0.312E-02
DAV:  15    -0.248222774058E+03    0.26284E-04   -0.43676E-05  4840   0.715E-02    0.496E-03
DAV:  16    -0.248222779098E+03   -0.50400E-05   -0.33287E-06  3024   0.358E-02
   1 F= -.24822278E+03 E0= -.24822278E+03  d E =-.218382E-16

RbF, as DFT relaxed it:
Fm-3m; a 5.595, b 5.595, c 5.595, α 90.0, β 90.0, γ 90.0
Rb 4a 0.000 0.000 0.000
F 4b 0.500 0.000 0.000
Rb has 6 F at 2.80 Å.

The relaxation of RbF on the coarser k-mesh, printed by the script:
step  energy/eV  volume/Å³  force/(eV/Å)  pressure/GPa  cycles
   1  -24.49547     44.663             0        -0.603       9
   2  -24.49707     43.775             0          0.02      12

VASP's OSZICAR for RbF, on the final 7×7×7 k-mesh:
       N       E                     dE             d eps       ncg     rms          rms(c)
DAV:   1    -0.244984873964E+02   -0.24498E+02   -0.26954E-01  1360   0.251E+00    0.429E+00
DAV:   2    -0.244972651991E+02    0.12222E-02   -0.17922E-02  2240   0.725E-01    0.225E+00
DAV:   3    -0.244971935440E+02    0.71655E-04   -0.55967E-03  1840   0.242E-01    0.264E+00
DAV:   4    -0.244969980141E+02    0.19553E-03   -0.77910E-04  2048   0.879E-02    0.518E-01
DAV:   5    -0.244971034338E+02   -0.10542E-03   -0.25772E-04  2192   0.568E-02    0.837E-01
DAV:   6    -0.244970865621E+02    0.16872E-04   -0.81025E-05  2016   0.229E-02    0.380E-02
DAV:   7    -0.244970861520E+02    0.41009E-06   -0.17853E-06  1600   0.550E-03
   1 F= -.24497086E+02 E0= -.24497086E+02  d E =-.249880E-35
